# Thermal expansion and heat capacity: Na4MnSiPt2Pb4CSeF36, polymorph S72

The nominal charges in Na4MnSiPt2Pb4CSeF36 are Na +1, Mn +4, Si +4, Pt +4, Pb +2, C +4, Se +4 and F -1.

Thermal expansion and heat capacity of polymorph S72, from harmonic phonons in the learned potential
| At 300 K | Value | Error bar | The bar covers |
| --- | --- | --- | --- |
| Volume expansion, first order (10⁻⁶/K) | 72.9 | ±30.5 | supercell, mesh and strain; the two theories |
| Volume expansion, quasi-harmonic over volume (10⁻⁶/K) | 103.3 | ±30.4 | the two theories; the fit's range |
| Grüneisen parameter, αBV/Cv | 1.07 | ±0.45 | supercell, mesh and strain; the two theories |
| Cp (J/(K mol of atoms)) | 20.72 | ±0.43 | supercell, mesh and strain; the expansion's bar |
| Vibrational entropy (J/(K mol of atoms)) | 27.53 | ±0.01 | supercell, mesh and strain |
| Static bulk modulus (GPa) | 33.9 | ±0.1 | supercell, mesh and strain |
| Bulk modulus, quasi-harmonic over volume (GPa) | 24.4 | ±0.3 | the fit's range |
| Cp (J/(g K)) | 0.478 | ±0.010 | supercell, mesh and strain; the expansion's bar |
| Debye temperature of the hot limit, from the mean square frequency (K) | 733 | not calculated | nothing |

Linear expansion of S72 at 300 K, to first order (10⁻⁶/K)
| Run | Along a | Along b | Along c | Least principal value | Middle | Greatest |
| --- | --- | --- | --- | --- | --- | --- |
| Main | 16.1 | 45.5 | 26.6 | 2.9 | 13.6 | 56.3 |
| Repeated with other settings | 15.4 | 47.4 | 27.6 | 1.7 | 13.6 | 58.5 |

Against temperature
| T (K) | Volume expansion, first order (10⁻⁶/K) | Volume expansion, quasi-harmonic over volume (10⁻⁶/K) | Cp, first order (J/(g K)) | Bulk modulus, quasi-harmonic over volume (GPa) |
| --- | --- | --- | --- | --- |
| 100 | 52.1 | 61.6 | 0.259 | 29.8 |
| 200 | 67.4 | 86.1 | 0.403 | 27.2 |
| 300 | 72.9 | 103.3 | 0.478 | 24.4 |
| 400 | 75.3 | 121.9 | 0.520 | 21.4 |

Sources of the error bar on the first-order volume expansion of S72, added in quadrature
| Source | Arithmetic | Change (10⁻⁶/K) |
| --- | --- | --- |
| supercell, mesh and strain | 73.86 − 72.86 | 1.00 |
| the two theories | 103.30 − 72.86 | 30.44 |

Limits and warnings
No bar covers anharmonicity beyond the quasi-harmonic level or the functional's error.
With the force constants interpolated between the supercell's own wave vectors, S72 has imaginary modes down to 0.22i THz, which are left out of any sum that meets them. At q = (0, 1/8, 1/8) in the conventional cell's reciprocal axes, interpolation gives 0.22i THz, and a supercell that holds that wave vector gives 0.23 THz. So that mode is an artefact of the interpolation.
The potential has no spins, so magnetic order, its heat capacity and its coupling to the lattice are left out.
In S72 45% of the rms force at 300 K isn't harmonic, so its values at that temperature and above are rough.
No separate long-range electric term is added to the phonons, so the splitting of longitudinal from transverse optical modes is missing at Γ and rough near it.
Values above room temperature assume that the phase survives.

Wall time and hardware
The relaxation and the phonons at rest, under strain and at each volume, with their tests, in the learned potential, for S72 (50 atoms in the cell): 171 s on one H100 and 20 CPU cores, both shared with up to five other calculations.
